# Compression and biaxial strain: Fr5Hg, polymorph S147 (part 1 of 2)

Fr5Hg is treated as an alloy, with no charges.

## Compression and biaxial strain of Fr5Hg, polymorph S147

The elastic constants hold for small strains. These calculations go further, to see how the crystal stiffens under pressure, which of its bonds give way, and what it would cost to hold it to a substrate.

### The set-up

The settings and the unstrained structure are those of the elastic constants: VASP with plane waves up to 600 eV and r²SCAN+rVV10, in a cell of 24 atoms with a 8×5×1 k-mesh. In this calculation the cell at rest has no gap, so every cell's levels are filled by linear tetrahedra, whether or not its distortion opens one. There is no spin polarisation or spin–orbit coupling. Normal stresses first have the finite basis's offset taken off, which the strained cells put at 0.018 GPa, with tension positive, times the unstrained volume over the cell's own. The unstrained cell keeps a stress of -0.011 0.007 0.006 -0.001 -0.001 -0.005 GPa, with tension positive and in the order xx, yy, zz, yz, xz, xy. All pressures, stresses and energies here are counted from the unstrained cell's. A relaxation starts from a guess in the open learned potential PET-MAD, as far as that stays near the start, and DFT takes it to forces under 10 meV/Å, or 20 after eight points. One that doesn't get there may end by repeating its best geometry. For each point the listings have VASP's last cycle, its energy in eV and its stress, and then the largest force. The stress is in kbar, in the order xx, yy, zz, xy, yz, zx, and is positive in compression, so a tenth of the mean of the first three is a pressure in GPa. The unstrained cell's last point was:

```
DAV:  14    -0.143478684383E+04   -0.55661E-09   -0.11068E-08  4185   0.641E-04
   1 F= -.14347868E+04 E0= -.14347868E+04  d E =0.000000E+00
  in kB      -0.07194    -0.24311    -0.23313     0.04772     0.01144     0.01156
```

### Under pressure

At each pressure the cell and the atoms relax to the least enthalpy, E + PV. The cell keeps its atoms and whatever symmetry it has, so a transition that needs a larger or less symmetric one would not show. Space groups are those found within 0.01 Å.

At a target of -0.20 GPa the points were:

```
point 1
DAV:  13    -0.143468570373E+04   -0.11463E-05   -0.28551E-06  5550   0.501E-03
   1 F= -.14346857E+04 E0= -.14346857E+04  d E =0.000000E+00
  in kB      -1.99568    -2.36043    -1.69526    -0.08381     0.06615    -0.00153
  largest force 50.4 meV/Å
point 2
DAV:  12    -0.143467662874E+04   -0.34818E-06   -0.10597E-06  4980   0.439E-03
   1 F= -.14346766E+04 E0= -.14346766E+04  d E =0.000000E+00
  in kB      -2.01746    -2.22343    -1.71849    -0.02364     0.04917     0.01434
  largest force 16.4 meV/Å
point 3
DAV:  13    -0.143463919829E+04   -0.57530E-06   -0.77719E-07  4410   0.449E-03
   1 F= -.14346392E+04 E0= -.14346392E+04  d E =0.000000E+00
  in kB      -2.17900    -2.27137    -2.07136     0.06270     0.02578     0.04402
  largest force 34.8 meV/Å
point 4
DAV:  12    -0.143462774418E+04   -0.53544E-06   -0.85412E-07  4725   0.474E-03
   1 F= -.14346277E+04 E0= -.14346277E+04  d E =0.000000E+00
  in kB      -2.18033    -2.25394    -2.33020     0.08628     0.02212     0.04420
  largest force 17.4 meV/Å
point 5
DAV:  11    -0.143463630771E+04   -0.47186E-06   -0.66282E-06  7035   0.127E-02
   1 F= -.14346363E+04 E0= -.14346363E+04  d E =0.000000E+00
  in kB      -2.07398    -2.21256    -2.29575     0.07066     0.02657     0.04044
  largest force 33.9 meV/Å
point 6
DAV:  11    -0.143465320585E+04   -0.96589E-06   -0.99601E-06  8280   0.136E-02
   1 F= -.14346532E+04 E0= -.14346532E+04  d E =0.000000E+00
  in kB      -1.92354    -2.15698    -2.15570     0.04124     0.03159     0.03732
  largest force 33.7 meV/Å
point 7
DAV:  11    -0.143464647314E+04    0.64436E-07   -0.10033E-05  7950   0.102E-02
   1 F= -.14346465E+04 E0= -.14346465E+04  d E =0.000000E+00
  in kB      -2.02289    -2.23504    -2.20250     0.03449     0.02611     0.03329
  largest force 16.7 meV/Å
point 8
DAV:  11    -0.143463905752E+04    0.28921E-06   -0.85552E-07  4440   0.534E-03
   1 F= -.14346391E+04 E0= -.14346391E+04  d E =0.000000E+00
  in kB      -2.09742    -2.25069    -2.26320     0.04563     0.02082     0.03385
  largest force 15.6 meV/Å
point 9
DAV:  11    -0.143464148942E+04   -0.25047E-06   -0.12249E-06  4755   0.707E-03
   1 F= -.14346415E+04 E0= -.14346415E+04  d E =0.000000E+00
  in kB      -2.07749    -2.23942    -2.25051     0.04321     0.02107     0.03224
  largest force 6.0 meV/Å
```

The last point's cell, positions and forces are:

```
  volume of cell :     2439.89
      direct lattice vectors                 reciprocal lattice vectors
     5.532324412 -0.025161965 -0.075570055     0.180882725  0.001300914  0.008855088
     0.063745148 -9.491968224  0.092358487    -0.000507561 -0.105375791 -0.002071342
     2.270113912  0.903186775-46.504262863    -0.000294945 -0.000211393 -0.021521908

 POSITION                                       TOTAL-FORCE (eV/Angst)
 -----------------------------------------------------------------------------------
      2.20423     -7.34919    -15.39916        -0.003092     -0.002130     -0.001303
      2.16066     -1.01329    -15.45819         0.003233     -0.000187      0.000032
      4.93774     -2.61719    -15.48201        -0.001822     -0.000414     -0.000261
      4.95727     -5.77402    -15.44994         0.004820      0.003565     -0.000574
      4.98979      0.35687    -41.11277        -0.000133     -0.000039     -0.000064
      4.83358     -6.08689    -45.70359         0.000042      0.000149      0.000091
      2.49377     -0.99850    -31.73937        -0.000258     -0.000043     -0.000273
      2.38294     -7.41728    -36.33025        -0.000416      0.000011     -0.000254
      5.41279     -2.39717    -22.44552        -0.002463     -0.001524      0.002007
      5.39322     -8.81931    -27.04672        -0.000257     -0.000034     -0.001021
      4.95069     -8.96242    -17.77643         0.002318      0.001006      0.000766
      5.01155     -8.91564    -13.07196         0.000093     -0.002176     -0.001046
      2.38406     -3.97006     -3.87882        -0.000136      0.000009     -0.000902
      2.21912     -0.92506     -8.58312        -0.000009      0.000521      0.002583
      2.23581     -4.37688    -41.02727        -0.000216      0.000060     -0.000141
      7.59213     -1.35332    -45.78983         0.000008      0.000291      0.000106
      5.26937     -5.75652    -31.72677        -0.000300     -0.000190     -0.000285
      5.13683     -2.68388    -36.41730        -0.000368     -0.000147     -0.000186
      2.66000     -7.13049    -22.35830        -0.002687     -0.001742      0.001860
      2.57997     -4.06018    -27.05350        -0.000205     -0.000033     -0.001265
      2.15335     -4.20292    -17.78350         0.002000      0.001241      0.000294
      2.21211     -4.16088    -13.07929        -0.000378      0.001540     -0.001319
      5.16752     -8.72930     -3.87117         0.000026      0.000105     -0.000945
      4.99661     -5.68302     -8.56765         0.000200      0.000162      0.002098
 -----------------------------------------------------------------------------------
    total drift:                                0.004224     -0.001049      0.002759
```

At a target of 0.20 GPa the points were:

```
point 1
DAV:  13    -0.143460641247E+04   -0.11434E-05   -0.28329E-06  5730   0.552E-03
   1 F= -.14346064E+04 E0= -.14346064E+04  d E =0.000000E+00
  in kB       2.80698     2.38370     2.30317    -0.25030    -0.10213    -0.11698
  largest force 40.3 meV/Å
point 2
DAV:  13    -0.143468980094E+04    0.22262E-06   -0.10660E-06  4830   0.449E-03
   1 F= -.14346898E+04 E0= -.14346898E+04  d E =0.000000E+00
  in kB       1.74576     1.55944     1.70770     0.03784    -0.06438     0.00285
  largest force 18.7 meV/Å
point 3
DAV:  13    -0.143470008500E+04   -0.27211E-06   -0.70329E-07  4425   0.398E-03
   1 F= -.14347001E+04 E0= -.14347001E+04  d E =0.000000E+00
  in kB       1.78216     1.65837     1.59406     0.13444    -0.02573     0.02062
  largest force 16.1 meV/Å
point 4
DAV:  11    -0.143469679444E+04   -0.11080E-05   -0.15324E-06  5460   0.509E-03
   1 F= -.14346968E+04 E0= -.14346968E+04  d E =0.000000E+00
  in kB       1.95698     1.75829     1.66665     0.08128     0.00757    -0.01106
  largest force 15.4 meV/Å
point 5
DAV:  10    -0.143469687676E+04   -0.62154E-06   -0.19176E-06  5490   0.680E-03
   1 F= -.14346969E+04 E0= -.14346969E+04  d E =0.000000E+00
  in kB       1.91769     1.74365     1.69154     0.04930     0.00861    -0.02141
  largest force 12.1 meV/Å
point 6
DAV:  10    -0.143469729416E+04   -0.42715E-06   -0.22594E-06  5595   0.799E-03
   1 F= -.14346973E+04 E0= -.14346973E+04  d E =0.000000E+00
  in kB       1.86594     1.73824     1.74658     0.03507    -0.00081    -0.00182
  largest force 8.3 meV/Å
point 7
DAV:  11    -0.143469606363E+04   -0.13752E-06   -0.90607E-07  4410   0.506E-03
   1 F= -.14346961E+04 E0= -.14346961E+04  d E =0.000000E+00
  in kB       1.88937     1.73362     1.78066     0.03951     0.00585     0.01560
  largest force 5.9 meV/Å
point 8
DAV:  11    -0.143469461308E+04   -0.76824E-06   -0.40507E-06  6555   0.854E-03
   1 F= -.14346946E+04 E0= -.14346946E+04  d E =0.000000E+00
  in kB       1.96905     1.74392     1.80303     0.03267     0.01364     0.03088
  largest force 7.6 meV/Å
point 9
DAV:  12    -0.143469624487E+04   -0.12774E-06   -0.10600E-06  4860   0.501E-03
   1 F= -.14346962E+04 E0= -.14346962E+04  d E =0.000000E+00
  in kB       1.94741     1.77493     1.76548     0.04657     0.01549     0.02187
  largest force 6.0 meV/Å
point 10
DAV:  14    -0.143470059956E+04    0.59350E-06   -0.94847E-06  6870   0.942E-03
   1 F= -.14347006E+04 E0= -.14347006E+04  d E =0.000000E+00
  in kB       1.91530     1.83759     1.73575     0.06238     0.01947    -0.00173
  largest force 11.6 meV/Å
point 11
DAV:  12    -0.143470059993E+04   -0.91626E-07   -0.93498E-06  6465   0.720E-03
   1 F= -.14347006E+04 E0= -.14347006E+04  d E =0.000000E+00
  in kB       1.89837     1.81708     1.71675     0.06164     0.01969     0.00003
  largest force 10.5 meV/Å
point 12
DAV:  10    -0.143469683844E+04   -0.83908E-06   -0.15997E-06  5550   0.479E-03
   1 F= -.14346968E+04 E0= -.14346968E+04  d E =0.000000E+00
  in kB       1.95944     1.68678     1.79189     0.03694     0.02853     0.01182
  largest force 17.4 meV/Å
point 13
DAV:   8    -0.143470017781E+04   -0.97646E-06   -0.95572E-06  8580   0.103E-02
   1 F= -.14347002E+04 E0= -.14347002E+04  d E =0.000000E+00
  in kB       1.90208     1.76629     1.73120     0.05131     0.01903     0.00837
  largest force 3.0 meV/Å
```

The last point's cell, positions and forces are:

```
  volume of cell :     2089.49
      direct lattice vectors                 reciprocal lattice vectors
     5.305234657 -0.043193575 -0.048622292     0.188590192  0.002036949  0.008786870
     0.094395772 -9.155357047  0.096379876    -0.000911138 -0.109259849 -0.002354412
     1.995994257  0.911042784-43.050674195    -0.000215037 -0.000246907 -0.023243635

 POSITION                                       TOTAL-FORCE (eV/Angst)
 -----------------------------------------------------------------------------------
      2.11576     -7.00216    -14.25146         0.000353      0.000269     -0.001169
      2.06403     -0.89655    -14.30570         0.000177      0.000251      0.000386
      4.72141     -2.44620    -14.31782         0.000915      0.000011     -0.000053
      4.76406     -5.49567    -14.28873         0.001449      0.000420     -0.000991
      4.66939      0.33382    -38.03009        -0.001386      0.000061      0.000103
      4.43738     -5.91168    -42.24821         0.001166     -0.000240      0.000613
      2.29766     -0.96596    -29.40849        -0.001104      0.000019      0.000026
      2.25472     -7.15622    -33.63614        -0.001263     -0.000651     -0.000423
      5.03781     -2.36116    -20.86297        -0.002460     -0.000427      0.001659
      5.06563     -8.51066    -25.07737         0.000524     -0.001260      0.000350
      4.77242     -8.57667    -16.63245         0.001944      0.001536     -0.000936
      4.80855     -8.52183    -11.88206         0.000886     -0.000576     -0.001148
      2.14893     -3.90266     -3.51125         0.001398      0.000689      0.000758
      2.00490     -0.88240     -7.81792         0.000497      0.000662      0.000639
      2.07413     -4.22367    -37.95527        -0.001462     -0.000567     -0.000544
      7.06014     -1.35197    -42.32849        -0.000155      0.001018     -0.000133
      5.01733     -5.57277    -29.39843        -0.001197     -0.000223      0.000290
      4.86509     -2.59546    -33.70622        -0.001656     -0.000431     -0.001040
      2.41585     -6.91897    -20.78157        -0.002074     -0.001482      0.001192
      2.40420     -3.91619    -25.11350        -0.000721     -0.000415      0.000458
      2.07358     -3.97156    -16.65720         0.001510      0.000321     -0.000601
      2.10983     -3.92813    -11.90457         0.000370      0.000798     -0.000723
      4.82551     -8.50084     -3.47875         0.001948      0.001019      0.000699
      4.71865     -5.49141     -7.78420         0.000342     -0.000801      0.000589
 -----------------------------------------------------------------------------------
    total drift:                                0.002526      0.003654      0.004187
```

At a target of 0.50 GPa the points were:

```
point 1
DAV:  14    -0.143415201695E+04    0.24082E-06   -0.85661E-07  5670   0.299E-03
   1 F= -.14341520E+04 E0= -.14341520E+04  d E =0.000000E+00
  in kB       6.07643     5.70992     5.47467    -0.15835     0.00754     0.00729
  largest force 37.6 meV/Å
point 2
DAV:  13    -0.143434387870E+04    0.30653E-06   -0.97981E-07  4455   0.448E-03
   1 F= -.14343439E+04 E0= -.14343439E+04  d E =0.000000E+00
  in kB       4.95549     4.74177     4.71329     0.02873     0.00301     0.07156
  largest force 23.9 meV/Å
point 3
DAV:  11    -0.143437747228E+04   -0.96339E-06   -0.14441E-06  5250   0.493E-03
   1 F= -.14343775E+04 E0= -.14343775E+04  d E =0.000000E+00
  in kB       4.66703     4.48006     4.60598     0.08165     0.00909     0.07109
  largest force 26.5 meV/Å
point 4
DAV:  11    -0.143436015678E+04    0.74757E-07   -0.68184E-07  4440   0.473E-03
   1 F= -.14343602E+04 E0= -.14343602E+04  d E =0.000000E+00
  in kB       4.82252     4.69139     4.64974     0.01839     0.01818     0.04648
  largest force 12.9 meV/Å
point 5
DAV:  11    -0.143434906766E+04   -0.68028E-06   -0.13317E-06  4755   0.639E-03
   1 F= -.14343491E+04 E0= -.14343491E+04  d E =0.000000E+00
  in kB       4.95401     4.80038     4.70125     0.03233     0.03104     0.04082
  largest force 7.6 meV/Å
point 6
DAV:  10    -0.143435099074E+04   -0.48001E-06   -0.34801E-06  7005   0.758E-03
   1 F= -.14343510E+04 E0= -.14343510E+04  d E =0.000000E+00
  in kB       4.94358     4.77645     4.72239     0.04872     0.03682     0.03626
  largest force 8.4 meV/Å
point 7
DAV:  12    -0.143435708612E+04   -0.61158E-06   -0.31078E-06  6585   0.599E-03
   1 F= -.14343571E+04 E0= -.14343571E+04  d E =0.000000E+00
  in kB       4.86976     4.71793     4.73865     0.03973     0.03787     0.02817
  largest force 10.1 meV/Å
point 8
DAV:  12    -0.143435537545E+04    0.16971E-06   -0.33508E-06  6525   0.811E-03
   1 F= -.14343554E+04 E0= -.14343554E+04  d E =0.000000E+00
  in kB       4.87765     4.70777     4.76287     0.05061     0.02853     0.01830
  largest force 6.0 meV/Å
point 9
DAV:  13    -0.143434654991E+04   -0.74919E-06   -0.18769E-06  5745   0.568E-03
   1 F= -.14343465E+04 E0= -.14343465E+04  d E =0.000000E+00
  in kB       4.92386     4.69816     4.80159     0.08233    -0.00180    -0.00584
  largest force 14.1 meV/Å
point 10
DAV:   9    -0.143434915555E+04    0.25156E-06   -0.93019E-06  6945   0.113E-02
   1 F= -.14343492E+04 E0= -.14343492E+04  d E =0.000000E+00
  in kB       4.90817     4.71611     4.78686     0.06698    -0.01026    -0.01364
  largest force 10.4 meV/Å
point 11
DAV:  13    -0.143435138527E+04   -0.39254E-06   -0.12249E-06  5205   0.461E-03
   1 F= -.14343514E+04 E0= -.14343514E+04  d E =0.000000E+00
  in kB       4.92032     4.82835     4.75181     0.00744    -0.03333    -0.02719
  largest force 13.1 meV/Å
point 12
DAV:  14    -0.143435008958E+04   -0.65856E-06   -0.25984E-06  5520   0.639E-03
   1 F= -.14343501E+04 E0= -.14343501E+04  d E =0.000000E+00
  in kB       4.99367     4.93199     4.72597     0.03130    -0.03865    -0.05532
  largest force 41.1 meV/Å
point 13
DAV:  14    -0.143435510612E+04   -0.22698E-06   -0.13926E-06  4995   0.520E-03
   1 F= -.14343551E+04 E0= -.14343551E+04  d E =0.000000E+00
  in kB       4.92025     4.77635     4.73316     0.02490    -0.01545    -0.01983
  largest force 17.2 meV/Å
```

The last point's cell, positions and forces are:

```
  volume of cell :     1928.79
      direct lattice vectors                 reciprocal lattice vectors
     5.198435087 -0.070465388 -0.002951179     0.192411923  0.003103825  0.007515989
     0.142201503 -8.980591380  0.068243544    -0.001511127 -0.111391303 -0.002123163
     1.602104538  0.766047378-41.330778260    -0.000016234 -0.000184146 -0.024199086

 POSITION                                       TOTAL-FORCE (eV/Angst)
 -----------------------------------------------------------------------------------
      2.14632     -6.92557    -13.73537        -0.008645     -0.009098      0.011772
      2.07181     -0.94078    -13.76332        -0.004517      0.005472      0.012658
      4.67301     -2.47206    -13.74864        -0.007006     -0.006429      0.002717
      4.74462     -5.46470    -13.74216        -0.004433      0.002199      0.010477
      4.10170      0.21289    -36.45220         0.000030      0.005372     -0.001940
      3.85991     -5.90775    -40.49855         0.001749     -0.001280     -0.001953
      1.97805     -1.03212    -28.25313        -0.000937     -0.002699      0.000377
      1.78025     -7.11679    -32.30439         0.001232      0.001860     -0.000290
      4.86765     -2.44367    -20.05940        -0.000382     -0.002556     -0.004069
      4.89610     -8.45249    -24.10646        -0.000130     -0.007414     -0.002159
      4.77063     -8.48259    -16.08922         0.007998      0.002743     -0.010769
      4.77374     -8.43676    -11.32201         0.003344      0.003002     -0.001432
      1.95025     -3.82322     -3.29179         0.003070      0.002118      0.000965
      1.86907     -0.88844     -7.41328         0.000664     -0.001617     -0.005208
      1.57370     -4.23067    -36.41952        -0.000380     -0.004348      0.000775
      6.40558     -1.45474    -40.53762         0.001084      0.000798     -0.004240
      4.63513     -5.56488    -28.21905        -0.001105      0.003590     -0.003034
      4.33459     -2.65812    -32.34191        -0.001035     -0.003357      0.003154
      2.32204     -6.90142    -20.02648         0.001160      0.000066      0.002921
      2.23044     -3.94130    -24.14291        -0.000033      0.005571     -0.001356
      2.11072     -3.94751    -16.12558         0.001511      0.000860     -0.004700
      2.09959     -3.91961    -11.35107         0.005347      0.002828     -0.002626
      4.61180     -8.34575     -3.25355         0.001738      0.000804      0.000911
      4.54120     -5.41898     -7.38370        -0.000325      0.001516     -0.002950
 -----------------------------------------------------------------------------------
    total drift:                               -0.007413     -0.005019      0.009336
```

At a target of 1.00 GPa the points were:

```
point 1
DAV:  14    -0.143340842444E+04   -0.71957E-06   -0.23029E-06  5985   0.494E-03
   1 F= -.14334084E+04 E0= -.14334084E+04  d E =0.000000E+00
  in kB      10.53424    10.25351     9.26402    -0.03450     0.06523     0.06395
  largest force 57.1 meV/Å
point 2
DAV:  10    -0.143349967456E+04   -0.11317E-05   -0.10757E-05  8775   0.110E-02
   1 F= -.14334997E+04 E0= -.14334997E+04  d E =0.000000E+00
  in kB       9.86571     9.74881     9.49549    -0.02533     0.06740     0.12303
  largest force 25.9 meV/Å
point 3
DAV:  10    -0.143351151575E+04   -0.37655E-06   -0.63149E-06  7125   0.134E-02
   1 F= -.14335115E+04 E0= -.14335115E+04  d E =0.000000E+00
  in kB       9.70508     9.58767     9.62859     0.01131     0.07835     0.15523
  largest force 24.0 meV/Å
point 4
DAV:  11    -0.143349890849E+04   -0.68042E-06   -0.98680E-07  4410   0.544E-03
   1 F= -.14334989E+04 E0= -.14334989E+04  d E =0.000000E+00
  in kB       9.75580     9.63402     9.66743     0.02984     0.07982     0.14900
  largest force 12.1 meV/Å
point 5
DAV:  12    -0.143347411612E+04   -0.52585E-06   -0.13842E-06  4590   0.508E-03
   1 F= -.14334741E+04 E0= -.14334741E+04  d E =0.000000E+00
  in kB       9.91283     9.78401     9.75439     0.04753     0.05742     0.06915
  largest force 10.5 meV/Å
point 6
DAV:  10    -0.143347266582E+04   -0.11625E-05   -0.56309E-06  7605   0.894E-03
   1 F= -.14334727E+04 E0= -.14334727E+04  d E =0.000000E+00
  in kB       9.94624     9.80611     9.79231     0.05024     0.01802     0.04664
  largest force 11.0 meV/Å
point 7
DAV:  11    -0.143347878797E+04   -0.10072E-05   -0.17150E-06  5115   0.474E-03
   1 F= -.14334788E+04 E0= -.14334788E+04  d E =0.000000E+00
  in kB       9.95656     9.73857     9.75206     0.06573    -0.02394    -0.06107
  largest force 7.4 meV/Å
point 8
DAV:  10    -0.143348732361E+04   -0.96268E-07   -0.20530E-06  5565   0.723E-03
   1 F= -.14334873E+04 E0= -.14334873E+04  d E =0.000000E+00
  in kB       9.89433     9.69572     9.69194     0.05465    -0.01839    -0.03763
  largest force 6.4 meV/Å
point 9
DAV:  10    -0.143348954221E+04   -0.38113E-06   -0.46519E-06  7200   0.789E-03
   1 F= -.14334895E+04 E0= -.14334895E+04  d E =0.000000E+00
  in kB       9.86184     9.67940     9.70421     0.05537    -0.00587    -0.01562
  largest force 8.3 meV/Å
point 10
DAV:  12    -0.143348559933E+04    0.34231E-06   -0.10195E-05  9075   0.101E-02
   1 F= -.14334856E+04 E0= -.14334856E+04  d E =0.000000E+00
  in kB       9.83186     9.66610     9.74791     0.07023     0.04538     0.02403
  largest force 8.3 meV/Å
point 11
DAV:  15    -0.143347488592E+04    0.10424E-06   -0.49676E-06  6645   0.766E-03
   1 F= -.14334749E+04 E0= -.14334749E+04  d E =0.000000E+00
  in kB       9.87233     9.73364     9.83691     0.06515     0.04519     0.06528
  largest force 14.2 meV/Å
point 12
DAV:  10    -0.143347760780E+04    0.55697E-08   -0.34262E-06  6285   0.666E-03
   1 F= -.14334776E+04 E0= -.14334776E+04  d E =0.000000E+00
  in kB       9.89745     9.73751     9.78813     0.05639     0.02433     0.01980
  largest force 7.0 meV/Å
point 13
DAV:  14    -0.143348627489E+04    0.11171E-05   -0.55510E-06  7305   0.110E-02
   1 F= -.14334863E+04 E0= -.14334863E+04  d E =0.000000E+00
  in kB       9.94306     9.72209     9.62475     0.03507    -0.03530    -0.09326
  largest force 28.0 meV/Å
point 14
DAV:  13    -0.143348300349E+04    0.71821E-06   -0.45676E-06  7320   0.818E-03
   1 F= -.14334830E+04 E0= -.14334830E+04  d E =0.000000E+00
  in kB       9.89647     9.73165     9.72931     0.04194     0.00927     0.00205
  largest force 15.6 meV/Å
```

The last point's cell, positions and forces are:

```
  volume of cell :     1737.08
      direct lattice vectors                 reciprocal lattice vectors
     5.051584730 -0.041824858 -0.035020076     0.198040213  0.002155057  0.009331213
     0.091266492 -8.739025497  0.081303966    -0.000965125 -0.114462699 -0.002513590
     1.845926741  0.849062177-39.372963938    -0.000178139 -0.000238279 -0.025411629

 POSITION                                       TOTAL-FORCE (eV/Angst)
 -----------------------------------------------------------------------------------
      2.14924     -6.65756    -13.05689         0.014401      0.005741     -0.002004
      2.10678     -0.83093    -13.11030         0.011583      0.004518     -0.004116
      4.62923     -2.30887    -13.11879         0.014392      0.004710     -0.001065
      4.67860     -5.22127    -13.08532         0.010601      0.004325     -0.001225
      4.24908      0.30700    -34.73356        -0.000876     -0.001030      0.000382
      4.16731     -5.59454    -38.54415        -0.001212     -0.001163      0.000382
      1.94820     -1.01628    -26.97149        -0.003392     -0.001671      0.000106
      1.86285     -6.90261    -30.77934        -0.001771     -0.000551     -0.000186
      4.69821     -2.37353    -19.23620        -0.000345      0.000987     -0.001602
      4.68116     -8.24135    -23.06189        -0.001843     -0.000495      0.000467
      4.68906     -8.15794    -15.47222        -0.005456     -0.002044      0.003086
      4.71689     -8.10954    -10.64768        -0.007235     -0.002883      0.002296
      2.13522     -3.64337     -3.06255        -0.002190     -0.001556      0.000741
      1.99709     -0.79503     -6.96737        -0.000080     -0.000086     -0.002554
      1.76860     -4.04171    -34.67522        -0.001750     -0.000889      0.000811
      6.66023     -1.24774    -38.60421        -0.000984     -0.000214      0.000426
      4.50430     -5.40659    -26.94615        -0.003284     -0.000917     -0.000033
      4.35701     -2.55385    -30.83961        -0.002200     -0.001684      0.000251
      2.21586     -6.72202    -19.17879        -0.000371      0.000408     -0.001578
      2.10305     -3.84992    -23.08349        -0.001998     -0.000587     -0.000064
      2.11789     -3.76997    -15.49587        -0.005264     -0.001327      0.003623
      2.14586     -3.71627    -10.67126        -0.007441     -0.003522      0.002433
      4.69331     -8.03343     -3.03643        -0.002162     -0.000473      0.000821
      4.57289     -5.18706     -6.94840        -0.001124      0.000402     -0.001399
 -----------------------------------------------------------------------------------
    total drift:                                0.046122      0.018250     -0.009912
```

At a target of 1.50 GPa the points were:

```
point 1
DAV:  13    -0.143260337538E+04   -0.98219E-06   -0.23304E-06  6300   0.450E-03
   1 F= -.14326034E+04 E0= -.14326034E+04  d E =0.000000E+00
  in kB      14.93515    14.13004    12.78895    -0.31529     0.20951    -0.04728
  largest force 105.7 meV/Å
point 2
DAV:  12    -0.143254927233E+04   -0.15646E-06   -0.13480E-06  4575   0.532E-03
   1 F= -.14325493E+04 E0= -.14325493E+04  d E =0.000000E+00
  in kB      14.90182    14.79702    14.28339    -0.06497     0.11126     0.08500
  largest force 48.1 meV/Å
point 3
DAV:  12    -0.143250393354E+04   -0.19281E-06   -0.90477E-07  4410   0.408E-03
   1 F= -.14325039E+04 E0= -.14325039E+04  d E =0.000000E+00
  in kB      14.83955    14.80780    14.69852     0.02777     0.06742     0.15400
  largest force 33.6 meV/Å
point 4
DAV:  11    -0.143248292572E+04   -0.94200E-06   -0.27431E-06  5235   0.673E-03
   1 F= -.14324829E+04 E0= -.14324829E+04  d E =0.000000E+00
  in kB      14.83823    14.74335    14.85264     0.06442     0.03270     0.12342
  largest force 17.0 meV/Å
point 5
DAV:  11    -0.143248101691E+04   -0.36381E-06   -0.19629E-06  4905   0.557E-03
   1 F= -.14324810E+04 E0= -.14324810E+04  d E =0.000000E+00
  in kB      14.86496    14.68600    14.83481     0.07412     0.00076     0.03687
  largest force 9.3 meV/Å
point 6
DAV:  12    -0.143248863713E+04    0.37035E-06   -0.55489E-06  6750   0.945E-03
   1 F= -.14324886E+04 E0= -.14324886E+04  d E =0.000000E+00
  in kB      14.89361    14.68233    14.72807     0.06702    -0.01191    -0.02798
  largest force 14.7 meV/Å
point 7
DAV:  15    -0.143250554486E+04    0.47101E-07   -0.30970E-06  6015   0.692E-03
   1 F= -.14325055E+04 E0= -.14325055E+04  d E =0.000000E+00
  in kB      14.99022    14.66951    14.42875     0.02222    -0.03913    -0.22102
  largest force 32.0 meV/Å
point 8
DAV:  16    -0.143250273108E+04   -0.48917E-06   -0.40045E-06  6015   0.841E-03
   1 F= -.14325027E+04 E0= -.14325027E+04  d E =0.000000E+00
  in kB      14.91583    14.69731    14.59533     0.04549     0.00550    -0.04904
  largest force 10.3 meV/Å
point 9
DAV:  10    -0.143250011753E+04   -0.24672E-06   -0.12638E-06  4500   0.476E-03
   1 F= -.14325001E+04 E0= -.14325001E+04  d E =0.000000E+00
  in kB      14.91951    14.71032    14.64457     0.04885     0.00167    -0.04248
  largest force 6.8 meV/Å
```
